# Tests for magnetic moments: Si3SnGeO9

The nominal charges in Si3SnGeO9 are Si +4, Sn +2, Ge +4 and O -2.

Our DFT code, spin-polarised r²SCAN, polymorph F2 (state F2-205), seeded moments: parallel (some lines and columns)
Crystal: 56 atoms, lattice volume = 821.935 Å³
Starting moments: Σ|m| = 56 μB on 56 of 56 sites
SCF iter   1: F=-69519.000808 eV  dr2=7.70e1  M=0.000 μB ∫|m|=5.236 μB
SCF iter   2: F=-69542.631144 eV  dr2=2.31e1  M=0.000 μB ∫|m|=3.682 μB
SCF iter  10: F=-69549.807208 eV  dr2=1.90e-5  M=0.000 μB ∫|m|=0.129 μB
SCF iter  18: F=-69549.807605 eV  dr2=4.88e-11  M=0.000 μB ∫|m|=0.000 μB
SCF converged after 18 iterations
Magnetization: 0.0000 μB (188.0000 up, 188.0000 down)
Absolute magnetization: 0.0001 μB (∫|ρ↑−ρ↓|, with the PAW one-centre terms)
E sigma→0 (E₀):  -69549.807605 eV

Our DFT code, spin-polarised r²SCAN, polymorph F2 (state F2-205), seeded moments: opposed 1 (some lines and columns)
Crystal: 56 atoms, lattice volume = 821.935 Å³
Starting moments: Σ|m| = 56 μB on 56 of 56 sites
SCF iter   1: F=-69518.095751 eV  dr2=7.59e1  M=0.000 μB ∫|m|=8.775 μB
SCF iter   2: F=-69541.749067 eV  dr2=2.29e1  M=0.000 μB ∫|m|=7.231 μB
SCF iter  10: F=-69549.806868 eV  dr2=2.59e-5  M=0.000 μB ∫|m|=0.173 μB
SCF iter  19: F=-69549.807605 eV  dr2=1.35e-11  M=0.000 μB ∫|m|=0.000 μB
SCF converged after 19 iterations
Magnetization: 0.0000 μB (188.0000 up, 188.0000 down)
Absolute magnetization: 0.0001 μB (∫|ρ↑−ρ↓|, with the PAW one-centre terms)
E sigma→0 (E₀):  -69549.807605 eV

Our DFT code, spin-polarised r²SCAN, polymorph F2 (state F2-205), seeded moments: opposed 2 (some lines and columns)
Crystal: 56 atoms, lattice volume = 821.935 Å³
Starting moments: Σ|m| = 56 μB on 56 of 56 sites
SCF iter   1: F=-69518.294269 eV  dr2=7.60e1  M=0.000 μB ∫|m|=8.043 μB
SCF iter   2: F=-69541.931701 eV  dr2=2.29e1  M=0.000 μB ∫|m|=6.534 μB
SCF iter  10: F=-69549.806959 eV  dr2=2.84e-5  M=0.000 μB ∫|m|=0.158 μB
SCF iter  19: F=-69549.807605 eV  dr2=1.21e-11  M=0.000 μB ∫|m|=0.000 μB
SCF converged after 19 iterations
Magnetization: 0.0000 μB (188.0000 up, 188.0000 down)
Absolute magnetization: 0.0001 μB (∫|ρ↑−ρ↓|, with the PAW one-centre terms)
E sigma→0 (E₀):  -69549.807605 eV

Our DFT code, spin-polarised r²SCAN, polymorph F3 (state F3-1), seeded moments: parallel (some lines and columns)
Crystal: 28 atoms, lattice volume = 423.529 Å³
Starting moments: Σ|m| = 28 μB on 28 of 28 sites
SCF iter   1: F=-34759.539229 eV  dr2=3.86e1  M=0.000 μB ∫|m|=2.617 μB
SCF iter   2: F=-34771.467951 eV  dr2=1.14e1  M=0.000 μB ∫|m|=1.849 μB
SCF iter  10: F=-34774.968530 eV  dr2=1.52e-5  M=0.000 μB ∫|m|=0.051 μB
SCF iter  18: F=-34774.968666 eV  dr2=2.18e-11  M=0.000 μB ∫|m|=0.000 μB
SCF converged after 18 iterations
Magnetization: 0.0000 μB (94.0000 up, 94.0000 down)
Absolute magnetization: 0.0000 μB (∫|ρ↑−ρ↓|, with the PAW one-centre terms)
E sigma→0 (E₀):  -34774.968666 eV

Our DFT code, spin-polarised r²SCAN, polymorph F3 (state F3-1), seeded moments: opposed 1 (some lines and columns)
Crystal: 28 atoms, lattice volume = 423.529 Å³
Starting moments: Σ|m| = 28 μB on 28 of 28 sites
SCF iter   1: F=-34759.104459 eV  dr2=3.79e1  M=0.000 μB ∫|m|=4.447 μB
SCF iter   2: F=-34771.024743 eV  dr2=1.13e1  M=0.000 μB ∫|m|=3.669 μB
SCF iter  10: F=-34774.968409 eV  dr2=1.94e-5  M=0.000 μB ∫|m|=0.070 μB
SCF iter  19: F=-34774.968666 eV  dr2=6.26e-12  M=0.000 μB ∫|m|=0.000 μB
SCF converged after 19 iterations
Magnetization: 0.0000 μB (94.0000 up, 94.0000 down)
Absolute magnetization: 0.0000 μB (∫|ρ↑−ρ↓|, with the PAW one-centre terms)
E sigma→0 (E₀):  -34774.968666 eV

Our DFT code, spin-polarised r²SCAN, polymorph F3 (state F3-1), seeded moments: opposed 2 (some lines and columns)
Crystal: 28 atoms, lattice volume = 423.529 Å³
Starting moments: Σ|m| = 28 μB on 28 of 28 sites
SCF iter   1: F=-34759.196900 eV  dr2=3.81e1  M=0.000 μB ∫|m|=3.906 μB
SCF iter   2: F=-34771.117570 eV  dr2=1.13e1  M=0.000 μB ∫|m|=3.178 μB
SCF iter  10: F=-34774.968439 eV  dr2=2.20e-5  M=0.000 μB ∫|m|=0.066 μB
SCF iter  19: F=-34774.968666 eV  dr2=6.46e-12  M=0.000 μB ∫|m|=0.000 μB
SCF converged after 19 iterations
Magnetization: 0.0000 μB (94.0000 up, 94.0000 down)
Absolute magnetization: 0.0000 μB (∫|ρ↑−ρ↓|, with the PAW one-centre terms)
E sigma→0 (E₀):  -34774.968666 eV

Our DFT code, spin-polarised r²SCAN, polymorph S689, seeded moments: parallel (some lines and columns)
Crystal: 56 atoms, lattice volume = 844.615 Å³
Starting moments: Σ|m| = 56 μB on 56 of 56 sites
SCF iter   1: F=-69520.812292 eV  dr2=7.38e1  M=0.000 μB ∫|m|=5.221 μB
SCF iter   2: F=-69543.791403 eV  dr2=2.10e1  M=0.000 μB ∫|m|=3.668 μB
SCF iter  10: F=-69549.914088 eV  dr2=4.37e-5  M=0.000 μB ∫|m|=0.070 μB
SCF iter  18: F=-69549.914242 eV  dr2=3.43e-11  M=0.000 μB ∫|m|=0.000 μB
SCF converged after 18 iterations
Magnetization: 0.0000 μB (188.0000 up, 188.0000 down)
Absolute magnetization: 0.0001 μB (∫|ρ↑−ρ↓|, with the PAW one-centre terms)
E sigma→0 (E₀):  -69549.914242 eV

Our DFT code, spin-polarised r²SCAN, polymorph S689, seeded moments: opposed 1 (some lines and columns)
Crystal: 56 atoms, lattice volume = 844.615 Å³
Starting moments: Σ|m| = 56 μB on 56 of 56 sites
SCF iter   1: F=-69520.008276 eV  dr2=7.25e1  M=0.000 μB ∫|m|=8.815 μB
SCF iter   2: F=-69542.900371 eV  dr2=2.08e1  M=0.000 μB ∫|m|=7.295 μB
SCF iter  10: F=-69549.913828 eV  dr2=4.76e-5  M=0.000 μB ∫|m|=0.123 μB
SCF iter  19: F=-69549.914242 eV  dr2=1.23e-11  M=0.000 μB ∫|m|=0.000 μB
SCF converged after 19 iterations
Magnetization: 0.0000 μB (188.0000 up, 188.0000 down)
Absolute magnetization: 0.0001 μB (∫|ρ↑−ρ↓|, with the PAW one-centre terms)
E sigma→0 (E₀):  -69549.914242 eV

Our DFT code, spin-polarised r²SCAN, polymorph S689, seeded moments: opposed 2 (some lines and columns)
Crystal: 56 atoms, lattice volume = 844.615 Å³
Starting moments: Σ|m| = 56 μB on 56 of 56 sites
SCF iter   1: F=-69520.189358 eV  dr2=7.26e1  M=0.000 μB ∫|m|=8.091 μB
SCF iter   2: F=-69543.042372 eV  dr2=2.08e1  M=0.000 μB ∫|m|=6.606 μB
SCF iter  10: F=-69549.913927 eV  dr2=5.21e-5  M=0.000 μB ∫|m|=0.102 μB
SCF iter  19: F=-69549.914242 eV  dr2=1.12e-11  M=0.000 μB ∫|m|=0.000 μB
SCF converged after 19 iterations
Magnetization: 0.0000 μB (188.0000 up, 188.0000 down)
Absolute magnetization: 0.0001 μB (∫|ρ↑−ρ↓|, with the PAW one-centre terms)
E sigma→0 (E₀):  -69549.914242 eV

Our DFT code, spin-polarised r²SCAN, polymorph S724, seeded moments: parallel (some lines and columns)
Crystal: 28 atoms, lattice volume = 434.629 Å³
Starting moments: Σ|m| = 28 μB on 28 of 28 sites
SCF iter   1: F=-34759.712860 eV  dr2=3.82e1  M=0.000 μB ∫|m|=2.613 μB
SCF iter   2: F=-34771.643954 eV  dr2=1.10e1  M=0.000 μB ∫|m|=1.843 μB
SCF iter  10: F=-34774.948689 eV  dr2=1.71e-5  M=0.000 μB ∫|m|=0.040 μB
SCF iter  18: F=-34774.948780 eV  dr2=2.12e-11  M=0.000 μB ∫|m|=0.000 μB
SCF converged after 18 iterations
Magnetization: 0.0000 μB (94.0000 up, 94.0000 down)
Absolute magnetization: 0.0000 μB (∫|ρ↑−ρ↓|, with the PAW one-centre terms)
E sigma→0 (E₀):  -34774.948780 eV

Our DFT code, spin-polarised r²SCAN, polymorph S724, seeded moments: opposed 1 (some lines and columns)
Crystal: 28 atoms, lattice volume = 434.629 Å³
Starting moments: Σ|m| = 28 μB on 28 of 28 sites
SCF iter   1: F=-34759.223958 eV  dr2=3.76e1  M=0.000 μB ∫|m|=4.605 μB
SCF iter   2: F=-34771.175711 eV  dr2=1.09e1  M=0.000 μB ∫|m|=3.818 μB
SCF iter  10: F=-34774.948549 eV  dr2=1.80e-5  M=0.000 μB ∫|m|=0.069 μB
SCF iter  19: F=-34774.948780 eV  dr2=5.82e-12  M=0.000 μB ∫|m|=0.000 μB
SCF converged after 19 iterations
Magnetization: 0.0000 μB (94.0000 up, 94.0000 down)
Absolute magnetization: 0.0000 μB (∫|ρ↑−ρ↓|, with the PAW one-centre terms)
E sigma→0 (E₀):  -34774.948780 eV

Our DFT code, spin-polarised r²SCAN, polymorph S724, seeded moments: opposed 2 (some lines and columns)
Crystal: 28 atoms, lattice volume = 434.629 Å³
Starting moments: Σ|m| = 28 μB on 28 of 28 sites
SCF iter   1: F=-34759.355593 eV  dr2=3.77e1  M=0.000 μB ∫|m|=4.026 μB
SCF iter   2: F=-34771.284198 eV  dr2=1.09e1  M=0.000 μB ∫|m|=3.305 μB
SCF iter  10: F=-34774.948477 eV  dr2=1.58e-5  M=0.000 μB ∫|m|=0.076 μB
SCF iter  19: F=-34774.948780 eV  dr2=6.59e-12  M=0.000 μB ∫|m|=0.000 μB
SCF converged after 19 iterations
Magnetization: 0.0000 μB (94.0000 up, 94.0000 down)
Absolute magnetization: 0.0000 μB (∫|ρ↑−ρ↓|, with the PAW one-centre terms)
E sigma→0 (E₀):  -34774.948780 eV

Our DFT code, spin-polarised r²SCAN, polymorph S734, seeded moments: parallel (some lines and columns)
Crystal: 28 atoms, lattice volume = 431.104 Å³
Starting moments: Σ|m| = 28 μB on 28 of 28 sites
SCF iter   1: F=-34759.021223 eV  dr2=3.95e1  M=0.000 μB ∫|m|=2.622 μB
SCF iter   2: F=-34771.299815 eV  dr2=1.17e1  M=0.000 μB ∫|m|=1.849 μB
SCF iter  10: F=-34774.928854 eV  dr2=1.40e-5  M=0.000 μB ∫|m|=0.060 μB
SCF iter  18: F=-34774.929034 eV  dr2=2.53e-11  M=0.000 μB ∫|m|=0.000 μB
SCF converged after 18 iterations
Magnetization: 0.0000 μB (94.0000 up, 94.0000 down)
Absolute magnetization: 0.0000 μB (∫|ρ↑−ρ↓|, with the PAW one-centre terms)
E sigma→0 (E₀):  -34774.929034 eV

Our DFT code, spin-polarised r²SCAN, polymorph S734, seeded moments: opposed 1 (some lines and columns)
Crystal: 28 atoms, lattice volume = 431.104 Å³
Starting moments: Σ|m| = 28 μB on 28 of 28 sites
SCF iter   1: F=-34758.562683 eV  dr2=3.89e1  M=0.000 μB ∫|m|=4.669 μB
SCF iter   2: F=-34770.851811 eV  dr2=1.15e1  M=0.000 μB ∫|m|=3.869 μB
SCF iter  11: F=-34774.929003 eV  dr2=1.69e-5  M=0.000 μB ∫|m|=0.016 μB
SCF iter  20: F=-34774.929034 eV  dr2=8.15e-12  M=0.000 μB ∫|m|=0.000 μB
SCF converged after 20 iterations
Magnetization: 0.0000 μB (94.0000 up, 94.0000 down)
Absolute magnetization: 0.0000 μB (∫|ρ↑−ρ↓|, with the PAW one-centre terms)
E sigma→0 (E₀):  -34774.929034 eV

Our DFT code, spin-polarised r²SCAN, polymorph S734, seeded moments: opposed 2 (some lines and columns)
Crystal: 28 atoms, lattice volume = 431.104 Å³
Starting moments: Σ|m| = 28 μB on 28 of 28 sites
SCF iter   1: F=-34758.552716 eV  dr2=3.91e1  M=0.000 μB ∫|m|=4.074 μB
SCF iter   2: F=-34770.920508 eV  dr2=1.15e1  M=0.000 μB ∫|m|=3.334 μB
SCF iter  10: F=-34774.928689 eV  dr2=1.80e-5  M=0.000 μB ∫|m|=0.083 μB
SCF iter  19: F=-34774.929034 eV  dr2=9.50e-12  M=0.000 μB ∫|m|=0.000 μB
SCF converged after 19 iterations
Magnetization: 0.0000 μB (94.0000 up, 94.0000 down)
Absolute magnetization: 0.0000 μB (∫|ρ↑−ρ↓|, with the PAW one-centre terms)
E sigma→0 (E₀):  -34774.929034 eV

Our DFT code, spin-polarised r²SCAN, polymorph S736, seeded moments: parallel (some lines and columns)
Crystal: 28 atoms, lattice volume = 416.130 Å³
Starting moments: Σ|m| = 28 μB on 28 of 28 sites
SCF iter   1: F=-34759.871429 eV  dr2=3.77e1  M=0.000 μB ∫|m|=2.633 μB
SCF iter   2: F=-34771.574182 eV  dr2=1.10e1  M=0.000 μB ∫|m|=1.845 μB
SCF iter  10: F=-34774.911050 eV  dr2=2.47e-5  M=0.000 μB ∫|m|=0.029 μB
SCF iter  18: F=-34774.911112 eV  dr2=2.39e-11  M=0.000 μB ∫|m|=0.000 μB
SCF converged after 18 iterations
Magnetization: 0.0000 μB (94.0000 up, 94.0000 down)
Absolute magnetization: 0.0000 μB (∫|ρ↑−ρ↓|, with the PAW one-centre terms)
E sigma→0 (E₀):  -34774.911112 eV

Our DFT code, spin-polarised r²SCAN, polymorph S736, seeded moments: opposed 1 (some lines and columns)
Crystal: 28 atoms, lattice volume = 416.130 Å³
Starting moments: Σ|m| = 28 μB on 28 of 28 sites
SCF iter   1: F=-34759.388389 eV  dr2=3.71e1  M=0.000 μB ∫|m|=4.609 μB
SCF iter   2: F=-34771.102250 eV  dr2=1.09e1  M=0.000 μB ∫|m|=3.817 μB
SCF iter  10: F=-34774.911005 eV  dr2=3.21e-5  M=0.000 μB ∫|m|=0.041 μB
SCF iter  19: F=-34774.911112 eV  dr2=4.98e-12  M=0.000 μB ∫|m|=0.000 μB
SCF converged after 19 iterations
Magnetization: 0.0000 μB (94.0000 up, 94.0000 down)
Absolute magnetization: 0.0000 μB (∫|ρ↑−ρ↓|, with the PAW one-centre terms)
E sigma→0 (E₀):  -34774.911112 eV

Our DFT code, spin-polarised r²SCAN, polymorph S736, seeded moments: opposed 2 (some lines and columns)
Crystal: 28 atoms, lattice volume = 416.130 Å³
Starting moments: Σ|m| = 28 μB on 28 of 28 sites
SCF iter   1: F=-34759.528114 eV  dr2=3.72e1  M=0.000 μB ∫|m|=3.848 μB
SCF iter   2: F=-34771.230210 eV  dr2=1.09e1  M=0.000 μB ∫|m|=3.153 μB
SCF iter  10: F=-34774.911004 eV  dr2=3.11e-5  M=0.000 μB ∫|m|=0.039 μB
SCF iter  19: F=-34774.911112 eV  dr2=1.02e-11  M=0.000 μB ∫|m|=0.000 μB
SCF converged after 19 iterations
Magnetization: 0.0000 μB (94.0000 up, 94.0000 down)
Absolute magnetization: 0.0000 μB (∫|ρ↑−ρ↓|, with the PAW one-centre terms)
E sigma→0 (E₀):  -34774.911112 eV

Our DFT code, spin-polarised r²SCAN, polymorph S738 (state S737), seeded moments: parallel (some lines and columns)
Crystal: 28 atoms, lattice volume = 420.441 Å³
Starting moments: Σ|m| = 28 μB on 28 of 28 sites
SCF iter   1: F=-34759.732283 eV  dr2=3.82e1  M=0.000 μB ∫|m|=2.626 μB
SCF iter   2: F=-34771.398148 eV  dr2=1.14e1  M=0.000 μB ∫|m|=1.854 μB
SCF iter  10: F=-34774.891765 eV  dr2=1.21e-5  M=0.000 μB ∫|m|=0.069 μB
SCF iter  19: F=-34774.891999 eV  dr2=2.78e-12  M=0.000 μB ∫|m|=0.000 μB
SCF converged after 19 iterations
Magnetization: 0.0000 μB (94.0000 up, 94.0000 down)
Absolute magnetization: 0.0000 μB (∫|ρ↑−ρ↓|, with the PAW one-centre terms)
E sigma→0 (E₀):  -34774.891999 eV

Our DFT code, spin-polarised r²SCAN, polymorph S738 (state S737), seeded moments: opposed 1 (some lines and columns)
Crystal: 28 atoms, lattice volume = 420.441 Å³
Starting moments: Σ|m| = 28 μB on 28 of 28 sites
SCF iter   1: F=-34759.315772 eV  dr2=3.75e1  M=0.000 μB ∫|m|=4.658 μB
SCF iter   2: F=-34770.942830 eV  dr2=1.13e1  M=0.000 μB ∫|m|=3.846 μB
SCF iter  10: F=-34774.891570 eV  dr2=1.62e-5  M=0.000 μB ∫|m|=0.095 μB
SCF iter  19: F=-34774.891999 eV  dr2=6.79e-12  M=0.000 μB ∫|m|=0.000 μB
SCF converged after 19 iterations
Magnetization: 0.0000 μB (94.0000 up, 94.0000 down)
Absolute magnetization: 0.0000 μB (∫|ρ↑−ρ↓|, with the PAW one-centre terms)
E sigma→0 (E₀):  -34774.891999 eV

Our DFT code, spin-polarised r²SCAN, polymorph S738 (state S737), seeded moments: opposed 2 (some lines and columns)
Crystal: 28 atoms, lattice volume = 420.441 Å³
Starting moments: Σ|m| = 28 μB on 28 of 28 sites
SCF iter   1: F=-34759.395121 eV  dr2=3.76e1  M=0.000 μB ∫|m|=3.971 μB
SCF iter   2: F=-34771.031137 eV  dr2=1.13e1  M=0.000 μB ∫|m|=3.248 μB
SCF iter  10: F=-34774.891585 eV  dr2=1.62e-5  M=0.000 μB ∫|m|=0.090 μB
SCF iter  19: F=-34774.891999 eV  dr2=1.04e-11  M=0.000 μB ∫|m|=0.000 μB
SCF converged after 19 iterations
Magnetization: 0.0000 μB (94.0000 up, 94.0000 down)
Absolute magnetization: 0.0000 μB (∫|ρ↑−ρ↓|, with the PAW one-centre terms)
E sigma→0 (E₀):  -34774.891999 eV
